# A shear to the peak of the stress for F1-1: K16CaPb11Br32O4

Its self-consistent runs, the preliminary ones and those for corrections included. Energies and band edges depend on the program, functional, cutoff and k-points. A gap that is reported also takes in k-points off these meshes
| Program | Functional | Cutoff (eV) | Cell | Å³/atom | k-points | Energy (eV) | Band edges on its mesh (eV) | Pressure (GPa) | Largest force (eV/Å) |
| --- | --- | --- | --- | --- | --- | --- | --- | --- | --- |
| Our DFT code | r2scan+rvv10 | 500 | K16Ca1Pb11O4Br32 | 32.051 | 6 | −249274.18086 | 2.9261 6.6212 | 0.000 | 0.0096 |
| Our DFT code | r2scan+rvv10 | 500 | K16Ca1Pb11O4Br32 | 32.051 | 14 | −249274.18110 | 2.9388 6.6137 | −0.000 | 0.0096 |
| Our DFT code | r2scan+rvv10 | 500 | K16Ca1Pb11O4Br32 | 32.051 | 7 | −249274.17561 | 2.9276 6.6320 | −0.007 | 0.0004 |
| Our DFT code | r2scan+rvv10 | 500 | K16Ca1Pb11O4Br32 | 32.371 | 7 | −249274.15651 | 2.8282 6.5432 | −0.176 | 0.0010 |
| Our DFT code | r2scan+rvv10 | 500 | K16Ca1Pb11O4Br32 | 32.371 | 7 | −249274.15758 | 2.8172 6.5342 | −0.175 | 0.0017 |
| Our DFT code | r2scan+rvv10 | 500 | K16Ca1Pb11O4Br32 | 32.371 | 7 | −249274.16058 | 2.8253 6.5454 | −0.164 | 0.0016 |
| Our DFT code | r2scan+rvv10 | 500 | K16Ca1Pb11O4Br32 | 32.051 | 7 | −249274.17102 | 2.9366 6.6290 | 0.011 | 0.0007 |
| Our DFT code | r2scan+rvv10 | 500 | K16Ca1Pb11O4Br32 | 32.051 | 7 | −249274.17016 | 2.9329 6.6360 | 0.002 | 0.0014 |
| Our DFT code | r2scan+rvv10 | 500 | K16Ca1Pb11O4Br32 | 32.040 | 7 | −249274.17589 | 2.9319 6.6359 | 0.000 | 0.0005 |
| Our DFT code | r2scan+rvv10 | 500 | K16Ca1Pb11O4Br32 | 32.009 | 7 | −249274.09318 | 2.9542 6.6452 | 0.012 | 0.0013 |
| Our DFT code | r2scan+rvv10 | 500 | K16Ca1Pb11O4Br32 | 32.033 | 7 | −249274.09356 | 2.9472 6.6394 | −0.000 | 0.0017 |
| Our DFT code | r2scan+rvv10 | 500 | K16Ca1Pb11O4Br32 | 32.022 | 7 | −249273.83298 | 2.9659 6.6120 | 0.047 | 0.0011 |
| Our DFT code | r2scan+rvv10 | 500 | K16Ca1Pb11O4Br32 | 32.138 | 7 | −249273.84008 | 2.9295 6.5799 | 0.003 | 0.0009 |
| Our DFT code | r2scan+rvv10 | 500 | K16Ca1Pb11O4Br32 | 32.159 | 7 | −249273.83957 | 2.9214 6.5758 | −0.001 | 0.0011 |
| Our DFT code | r2scan+rvv10 | 500 | K16Ca1Pb11O4Br32 | 32.283 | 7 | −249273.41764 | 2.8715 6.5204 | 0.019 | 0.0015 |
| Our DFT code | r2scan+rvv10 | 500 | K16Ca1Pb11O4Br32 | 32.318 | 7 | −249273.43682 | 2.8648 6.5029 | 0.000 | 0.0011 |
| Our DFT code | r2scan+rvv10 | 500 | K16Ca1Pb11O4Br32 | 32.321 | 7 | −249273.43935 | 2.8649 6.5023 | 0.001 | 0.0011 |
| Our DFT code | r2scan+rvv10 | 500 | K16Ca1Pb11O4Br32 | 32.483 | 7 | −249272.89383 | 2.8026 6.4040 | 0.051 | 0.0012 |
| Our DFT code | r2scan+rvv10 | 500 | K16Ca1Pb11O4Br32 | 32.591 | 7 | −249272.90107 | 2.7738 6.3748 | 0.003 | 0.0014 |
| Our DFT code | r2scan+rvv10 | 500 | K16Ca1Pb11O4Br32 | 32.863 | 7 | −249272.36186 | 2.6525 6.0806 | 0.001 | 0.0004 |
| Our DFT code | r2scan+rvv10 | 500 | K16Ca1Pb11O4Br32 | 32.897 | 7 | −249272.37820 | 2.6426 6.0642 | −0.000 | 0.0013 |
| Our DFT code | r2scan+rvv10 | 500 | K16Ca1Pb11O4Br32 | 32.910 | 7 | −249272.37883 | 2.6384 6.0584 | −0.003 | 0.0020 |
| Our DFT code | r2scan+rvv10 | 500 | K16Ca1Pb11O4Br32 | 32.456 | 7 | −249273.18561 | 2.8185 6.4407 | −0.004 | 0.0010 |
| Our DFT code | r2scan+rvv10 | 500 | K16Ca1Pb11O4Br32 | 32.450 | 7 | −249273.18860 | 2.8206 6.4390 | 0.000 | 0.0015 |
| Our DFT code | r2scan+rvv10 | 500 | K16Ca1Pb11O4Br32 | 32.727 | 7 | −249272.59723 | 2.7278 6.2973 | 0.011 | 0.0001 |
| Our DFT code | r2scan+rvv10 | 500 | K16Ca1Pb11O4Br32 | 32.786 | 7 | −249272.58541 | 2.6972 6.2617 | −0.007 | 0.0015 |
| Our DFT code | r2scan+rvv10 | 500 | K16Ca1Pb11O4Br32 | 32.795 | 7 | −249272.58420 | 2.6961 6.2545 | −0.003 | 0.0013 |
| Our DFT code | r2scan+rvv10 | 500 | K16Ca1Pb11O4Br32 | 32.896 | 7 | −249272.45242 | 2.6437 6.1005 | 0.002 | 0.0014 |
| Our DFT code | r2scan+rvv10 | 500 | K16Ca1Pb11O4Br32 | 32.871 | 7 | −249272.49225 | 2.6562 6.1099 | 0.021 | 0.0009 |
| Our DFT code | r2scan+rvv10 | 500 | K16Ca1Pb11O4Br32 | 32.924 | 7 | −249272.49416 | 2.6395 6.0959 | 0.004 | 0.0010 |
